# A search for the first reaction for S1: MgTiH2N

Its self-consistent runs, the preliminary ones and those for corrections included. Energies and band edges depend on the cutoff and k-points, and different programs and functionals share no zero
| Program | Functional | Cutoff (eV) | Cell | Å³/atom | k-points | Energy (eV) | Pressure (GPa) | Largest force (eV/Å) |
| --- | --- | --- | --- | --- | --- | --- | --- | --- |
| VASP | r2scan+rvv10 (spin) | 500 | Mg2H4 | 9.995 | 15 | −23.35599 |  | 0.0082 |
| VASP | r2scan+rvv10 | 600 | Mg2H4 | 9.930 | 12 | −23.37812 | 0.003 | 0.0008 |
| VASP | r2scan+rvv10 | 600 | Mg2H4 | 9.930 | 45 | −23.37317 | −0.098 | 0.0004 |
| VASP | r2scan+rvv10 (spin) | 500 | Ti1N1 | 9.537 | 16 | −27.94868 |  | 0.0000 |
| VASP | r2scan+rvv10 | 600 | Ti1N1 | 9.415 | 47 | −27.94962 | 0.176 | 0.0000 |
| VASP | r2scan+rvv10 (spin) | 500 | Ti1N1 | 9.415 | 84 | −27.94027 |  | 0.0000 |
| VASP | r2scan+rvv10 | 500 | Ti1N1 | 9.415 | 84 | −27.94027 |  | 0.0000 |
| VASP | r2scan+rvv10 | 600 | Ti1N1 | 9.415 | 195 | −27.94823 | 0.200 | 0.0000 |
| VASP | r2scan+rvv10 (spin) | 500 | Si8C8 | 10.349 | 7 | −153.65641 |  | 0.0228 |
| VASP | r2scan+rvv10 | 600 | Si8C8 | 10.296 | 5 | −153.57508 | 0.012 | 0.0018 |
| VASP | r2scan+rvv10 | 600 | Si8C8 | 10.296 | 28 | −153.70721 | −0.020 | 0.0181 |
| VASP | r2scan+rvv10 (spin) | 500 | Si1C1 | 10.343 | 16 | −19.20202 |  | 0.0000 |
| VASP | r2scan+rvv10 | 600 | Si1C1 | 10.300 | 10 | −19.17988 | 0.014 | 0.0000 |
| VASP | r2scan+rvv10 | 600 | Si1C1 | 10.300 | 47 | −19.21317 | −0.073 | 0.0000 |
| VASP | r2scan+rvv10 (spin) | 500 | Si16C16 | 10.354 | 7 | −307.31152 |  | 0.0319 |
| VASP | r2scan+rvv10 | 600 | Si16C16 | 10.295 | 5 | −307.14578 | 0.015 | 0.0020 |
| VASP | r2scan+rvv10 | 600 | Si16C16 | 10.295 | 14 | −307.41303 | −0.006 | 0.0165 |
| VASP | r2scan+rvv10 (spin) | 500 | H2C1Ti2 | 8.377 | 24 | −50.78059 |  | 0.1006 |
| VASP | r2scan+rvv10 | 600 | H2C1Ti2 | 8.243 | 31 | −50.81863 | 0.285 | 0.0115 |
| VASP | r2scan+rvv10 (spin) | 500 | H2C1Ti2 | 8.243 | 80 | −50.79142 |  | 0.0377 |
| VASP | r2scan+rvv10 | 500 | H2C1Ti2 | 8.243 | 80 | −50.79142 |  | 0.0407 |
| VASP | r2scan+rvv10 | 600 | H2C1Ti2 | 8.243 | 147 | −50.82773 | 0.250 | 0.0244 |
| VASP | r2scan+rvv10 (spin) | 500 | Mg4Si4N8 | 10.614 | 12 | −145.56112 |  | 0.0737 |
| VASP | r2scan+rvv10 | 600 | Mg4Si4N8 | 10.529 | 10 | −145.57544 | 0.083 | 0.0043 |
| VASP | r2scan+rvv10 | 600 | Mg4Si4N8 | 10.529 | 30 | −145.57571 | 0.100 | 0.0045 |
| VASP | r2scan+rvv10 (spin) | 500 | H4C1 | 12.185 | 10 | −24.72816 |  | 0.0042 |
| VASP | r2scan+rvv10 | 600 | H4C1 | 9.029 | 8 | −24.77863 | 0.010 | 0.0042 |
| VASP | r2scan+rvv10 | 600 | H4C1 | 8.974 | 8 | −24.77878 | −0.002 | 0.0001 |
| VASP | r2scan+rvv10 | 600 | H4C1 | 8.974 | 29 | −24.77927 | −0.202 | 0.0008 |
| VASP | r2scan+rvv10 (spin) | 500 | Ti4Si4 | 14.847 | 16 | −100.87006 |  | 0.0762 |
| VASP | r2scan+rvv10 | 600 | Ti4Si4 | 14.667 | 20 | −100.92099 | 0.016 | 0.0098 |
| VASP | r2scan+rvv10 (spin) | 500 | Ti4Si4 | 14.667 | 45 | −100.85517 |  | 0.1475 |
| VASP | r2scan+rvv10 | 500 | Ti4Si4 | 14.667 | 45 | −100.85517 |  | 0.1538 |
| VASP | r2scan+rvv10 | 600 | Ti4Si4 | 14.667 | 84 | −100.91651 | −0.017 | 0.1266 |
| VASP | r2scan+rvv10 (spin) | 500 | Ti2C1N1 | 9.890 | 16 | −54.87011 |  | 0.1777 |
| VASP | r2scan+rvv10 | 600 | Ti2C1N1 | 9.740 | 28 | −54.90474 | −0.013 | 0.0005 |
| VASP | r2scan+rvv10 (spin) | 500 | Ti2C1N1 | 9.740 | 88 | −54.88082 |  | 0.0135 |
| VASP | r2scan+rvv10 | 500 | Ti2C1N1 | 9.740 | 88 | −54.88082 |  | 0.0118 |
| VASP | r2scan+rvv10 | 600 | Ti2C1N1 | 9.740 | 290 | −54.90010 | 0.045 | 0.0294 |
| VASP | r2scan+rvv10 (spin) | 500 | Ti3N2H2 | 8.397 | 14 | −79.45880 |  | 0.0532 |
| VASP | r2scan+rvv10 | 600 | Ti3N2H2 | 8.335 | 20 | −79.45937 | 0.056 | 0.0110 |
| VASP | r2scan+rvv10 (spin) | 500 | Ti3N2H2 | 8.335 | 49 | −79.45376 |  | 0.1448 |
| VASP | r2scan+rvv10 | 500 | Ti3N2H2 | 8.335 | 49 | −79.45375 |  | 0.1447 |
| VASP | r2scan+rvv10 | 600 | Ti3N2H2 | 8.335 | 88 | −79.48368 | −0.041 | 0.1484 |
| VASP | r2scan+rvv10 (spin) | 500 | C2N2Ti4 | 9.788 | 12 | −109.82266 |  | 0.1185 |
| VASP | r2scan+rvv10 | 600 | C2N2Ti4 | 9.730 | 18 | −109.82640 | 0.265 | 0.0121 |
| VASP | r2scan+rvv10 (spin) | 500 | C2N2Ti4 | 9.730 | 38 | −109.78957 |  | 0.0026 |
| VASP | r2scan+rvv10 | 500 | C2N2Ti4 | 9.730 | 38 | −109.78957 |  | 0.0075 |
| VASP | r2scan+rvv10 | 600 | C2N2Ti4 | 9.730 | 66 | −109.86760 | 0.058 | 0.0445 |
| VASP | r2scan+rvv10 (spin) | 500 | Ti2N1H2 | 8.010 | 24 | −51.51125 |  | 0.1434 |
| VASP | r2scan+rvv10 | 600 | Ti2N1H2 | 7.961 | 31 | −51.52682 | 0.038 | 0.0144 |
| VASP | r2scan+rvv10 (spin) | 500 | Ti2N1H2 | 7.961 | 82 | −51.48353 |  | 0.0999 |
| VASP | r2scan+rvv10 | 500 | Ti2N1H2 | 7.961 | 82 | −51.48352 |  | 0.1016 |
| VASP | r2scan+rvv10 | 600 | Ti2N1H2 | 7.961 | 147 | −51.51420 | 0.127 | 0.1562 |
